# A search under pressure: Ti6Sn2PbBr36

DFT here is VASP in r²SCAN+rVV10.

P1 at 5 GPa, as DFT relaxed it:
P-1; a 9.099, b 10.588, c 13.476, α 104.7, β 97.3, γ 111.5
Ti 2i 0.467 0.161 0.487
Ti 2i 0.869 0.841 0.181
Ti 2i 0.801 0.163 0.154
Sn 2i 0.833 0.499 0.666
Pb 1e 0.500 0.500 0.000
Br 2i 0.028 0.388 0.631
Br 2i 0.026 0.058 0.138
Br 2i 0.310 0.946 0.530
Br 2i 0.299 0.615 0.037
Br 2i 0.628 0.262 0.687
Br 2i 0.294 0.273 0.525
Br 2i 0.340 0.373 0.790
Br 2i 0.366 0.061 0.304
Br 2i 0.972 0.943 0.364
Br 2i 0.986 0.618 0.869
Br 2i 0.040 0.727 0.142
Br 2i 0.714 0.746 0.981
Br 2i 0.363 0.390 0.297
Br 2i 0.356 0.052 0.802
Br 2i 0.699 0.062 0.972
Br 2i 0.962 0.265 0.355
Br 2i 0.628 0.276 0.192
Br 2i 0.680 0.381 0.463
Ti has 6 Br at 2.32–2.68 Å; Sn has 6 Br at 2.50–2.65 Å; Pb has 6 Br at 2.58–2.74 Å.

VASP's OSZICAR for P1 at 5 GPa, and the stress from its OUTCAR, to which the script adds a correction for the finite basis (the Pulay stress):
       N       E                     dE             d eps       ncg     rms          rms(c)
DAV:   1    -0.713157315761E+03   -0.71316E+03   -0.97054E+00  8728   0.257E+01    0.908E+00
DAV:   2    -0.712861566358E+03    0.29575E+00   -0.47313E+00  9184   0.286E+01    0.118E+01
DAV:   3    -0.710587942415E+03    0.22736E+01   -0.10676E+00  8496   0.231E+01    0.210E+00
DAV:   4    -0.710627758059E+03   -0.39816E-01   -0.35002E-01  9376   0.382E+00    0.690E-01
DAV:   5    -0.710636005528E+03   -0.82475E-02   -0.65771E-02  9320   0.154E+00    0.556E-01
DAV:   6    -0.710635079116E+03    0.92641E-03   -0.11278E-02  9200   0.953E-01    0.216E-01
DAV:   7    -0.710635693295E+03   -0.61418E-03   -0.26599E-03  9320   0.448E-01    0.184E-01
DAV:   8    -0.710634931722E+03    0.76157E-03   -0.65840E-04  9000   0.362E-01    0.375E-02
DAV:   9    -0.710634957393E+03   -0.25671E-04   -0.39301E-04  8776   0.850E-02    0.207E-02
DAV:  10    -0.710634934253E+03    0.23140E-04   -0.10840E-05  3912   0.467E-02    0.103E-02
DAV:  11    -0.710634949019E+03   -0.14766E-04   -0.16002E-05  3888   0.336E-02    0.495E-03
DAV:  12    -0.710634942947E+03    0.60716E-05   -0.97133E-06  3912   0.417E-02
   1 F= -.71063494E+03 E0= -.71063494E+03  d E =-.513338E-93
  in kB      48.31014    48.04821    48.49629    -0.08738    -0.02477    -0.17812
  external pressure =       48.28 kB  Pullay stress =        0.00 kB

S854 at 5 GPa, as DFT relaxed it:
P-1; a 9.230, b 10.593, c 13.571, α 106.1, β 96.0, γ 113.3
Ti 2i 0.308 0.141 0.148
Ti 2i 0.027 0.193 0.520
Ti 2i 0.638 0.474 0.813
Sn 2i 0.668 0.167 0.333
Pb 1c 0.000 0.500 0.000
Br 2i 0.691 0.721 0.970
Br 2i 0.639 0.614 0.695
Br 2i 0.648 0.945 0.194
Br 2i 0.689 0.389 0.473
Br 2i 0.305 0.941 0.023
Br 2i 0.028 0.391 0.644
Br 2i 0.633 0.281 0.189
Br 2i 0.349 0.051 0.301
Br 2i 0.703 0.052 0.477
Br 2i 0.988 0.282 0.367
Br 2i 0.303 0.282 0.525
Br 2i 0.032 0.051 0.142
Br 2i 0.024 0.053 0.638
Br 2i 0.980 0.271 0.857
Br 2i 0.637 0.275 0.688
Br 2i 0.960 0.618 0.851
Br 2i 0.670 0.382 0.965
Br 2i 0.638 0.614 0.194
Ti has 6 Br at 2.30–2.70 Å; Sn has 6 Br at 2.50–2.64 Å; Pb has 6 Br at 2.58–2.73 Å.

VASP's OSZICAR for S854 at 5 GPa, and the stress from its OUTCAR, to which the script adds a correction for the finite basis (the Pulay stress):
       N       E                     dE             d eps       ncg     rms          rms(c)
DAV:   1    -0.713038770482E+03   -0.71304E+03   -0.95536E+00  8784   0.256E+01    0.901E+00
DAV:   2    -0.712829115827E+03    0.20965E+00   -0.45794E+00  9072   0.285E+01    0.118E+01
DAV:   3    -0.710551687091E+03    0.22774E+01   -0.10611E+00  8752   0.232E+01    0.209E+00
DAV:   4    -0.710592938680E+03   -0.41252E-01   -0.32724E-01  9424   0.364E+00    0.675E-01
DAV:   5    -0.710601199030E+03   -0.82604E-02   -0.65256E-02  9304   0.153E+00    0.507E-01
DAV:   6    -0.710600736771E+03    0.46226E-03   -0.10064E-02  9160   0.971E-01    0.215E-01
DAV:   7    -0.710601156554E+03   -0.41978E-03   -0.24301E-03  9320   0.443E-01    0.191E-01
DAV:   8    -0.710600328002E+03    0.82855E-03   -0.70731E-04  8944   0.365E-01    0.350E-02
DAV:   9    -0.710600365250E+03   -0.37248E-04   -0.47555E-04  8880   0.869E-02    0.200E-02
DAV:  10    -0.710600351028E+03    0.14222E-04   -0.11430E-05  3936   0.475E-02    0.121E-02
DAV:  11    -0.710600362219E+03   -0.11191E-04   -0.18778E-05  3888   0.360E-02
   1 F= -.71060036E+03 E0= -.71060036E+03  d E =-.649046-107
  in kB      48.14794    47.80019    48.49610     0.06927    -0.12662    -0.05373
  external pressure =       48.15 kB  Pullay stress =        0.00 kB

P2 at 5 GPa, as DFT relaxed it:
P1; a 9.098, b 10.607, c 13.537, α 105.3, β 97.3, γ 112.0
Ti 0.477 0.169 0.490
Ti 0.836 0.500 0.664
Ti 0.801 0.162 0.152
Ti 0.193 0.831 0.840
Ti 0.133 0.157 0.818
Ti 0.536 0.843 0.515
Sn 0.167 0.503 0.334
Sn 0.500 0.495 0.995
Pb 0.875 0.831 0.181
Br 0.024 0.394 0.632
Br 0.034 0.069 0.135
Br 0.317 0.953 0.532
Br 0.308 0.611 0.029
Br 0.643 0.277 0.690
Br 0.305 0.282 0.529
Br 0.349 0.377 0.793
Br 0.367 0.064 0.306
Br 0.986 0.956 0.381
Br 0.978 0.611 0.859
Br 0.064 0.710 0.130
Br 0.701 0.728 0.966
Br 0.364 0.391 0.302
Br 0.354 0.050 0.799
Br 0.695 0.059 0.969
Br 0.646 0.606 0.696
Br 0.962 0.268 0.355
Br 0.628 0.271 0.193
Br 0.693 0.389 0.469
Br 0.639 0.948 0.196
Br 0.300 0.938 0.022
Br 0.317 0.623 0.537
Br 0.368 0.722 0.802
Br 0.028 0.725 0.640
Br 0.697 0.386 0.964
Br 0.695 0.059 0.472
Br 0.972 0.941 0.858
Br 0.972 0.617 0.365
Br 0.296 0.261 0.019
Br 0.966 0.273 0.859
Br 0.017 0.380 0.130
Br 0.030 0.060 0.635
Br 0.638 0.943 0.698
Br 0.635 0.599 0.202
Br 0.703 0.728 0.475
Br 0.376 0.739 0.314
Ti has 6 Br at 2.32–2.68 Å; Sn has 6 Br at 2.50–2.66 Å; Pb has 6 Br at 2.56–2.86 Å.

VASP's OSZICAR for P2 at 5 GPa, and the stress from its OUTCAR, to which the script adds a correction for the finite basis (the Pulay stress):
       N       E                     dE             d eps       ncg     rms          rms(c)
DAV:   1    -0.711444204064E+03   -0.71144E+03   -0.85567E+00  8656   0.194E+01    0.651E+00
DAV:   2    -0.711557346061E+03   -0.11314E+00   -0.26521E+00  9184   0.217E+01    0.836E+00
DAV:   3    -0.710313498195E+03    0.12438E+01   -0.59011E-01  9120   0.159E+01    0.145E+00
DAV:   4    -0.710359301007E+03   -0.45803E-01   -0.16469E-01  9304   0.267E+00    0.794E-01
DAV:   5    -0.710362223227E+03   -0.29222E-02   -0.37662E-02  9296   0.138E+00    0.526E-01
DAV:   6    -0.710358809243E+03    0.34140E-02   -0.90961E-03  9224   0.101E+00    0.158E-01
DAV:   7    -0.710359076748E+03   -0.26750E-03   -0.22238E-03  9224   0.351E-01    0.104E-01
DAV:   8    -0.710358871895E+03    0.20485E-03   -0.47615E-04  8968   0.258E-01    0.378E-02
DAV:   9    -0.710358856849E+03    0.15047E-04   -0.70686E-05  5224   0.789E-02    0.136E-02
DAV:  10    -0.710358851356E+03    0.54929E-05   -0.12833E-04  6160   0.554E-02
   1 F= -.71035885E+03 E0= -.71035885E+03  d E =-.117286E-56
  in kB      48.29552    48.08903    48.19497    -0.08312    -0.02464    -0.25478
  external pressure =       48.19 kB  Pullay stress =        0.00 kB

PbBr2 at 5 GPa, as DFT relaxed it:
Pnma; a 7.592, b 4.601, c 9.198, α 90.0, β 90.0, γ 90.0
Pb 4c 0.238 0.750 0.892
Br 4c 0.027 0.750 0.171
Br 4c 0.855 0.250 0.429
Pb has 9 Br at 2.96–3.55 Å.

VASP's OSZICAR for PbBr2 at 5 GPa, and the stress from its OUTCAR, to which the script adds a correction for the finite basis (the Pulay stress):
       N       E                     dE             d eps       ncg     rms          rms(c)
DAV:   1    -0.338988517557E+03   -0.33899E+03   -0.21655E+00  2408   0.119E+01    0.110E+00
DAV:   2    -0.338953292594E+03    0.35225E-01   -0.17135E-01  3104   0.358E+00    0.580E-01
DAV:   3    -0.338943130484E+03    0.10162E-01   -0.83964E-02  2816   0.157E+00    0.205E-01
DAV:   4    -0.338942461117E+03    0.66937E-03   -0.87061E-03  2808   0.500E-01    0.126E-01
DAV:   5    -0.338942708808E+03   -0.24769E-03   -0.12060E-03  2792   0.304E-01    0.218E-02
DAV:   6    -0.338942711905E+03   -0.30968E-05   -0.81545E-05  3016   0.862E-02    0.892E-03
DAV:   7    -0.338942709066E+03    0.28382E-05   -0.81566E-06  1784   0.388E-02
   1 F= -.33894271E+03 E0= -.33894271E+03  d E =-.251126E-19
  in kB      49.81737    49.91200    50.08248     0.00000     0.00000     0.00000
  external pressure =       49.94 kB  Pullay stress =        0.00 kB

SnBr4 at 5 GPa, as DFT relaxed it:
C2/c; a 11.708, b 5.143, c 10.272, α 90.0, β 116.3, γ 90.0
Sn 4e 0.000 0.751 0.750
Br 8f 0.865 0.025 0.818
Br 8f 0.865 0.521 0.045
Sn has 4 Br at 2.44 Å.

VASP's OSZICAR for SnBr4 at 5 GPa, and the stress from its OUTCAR, to which the script adds a correction for the finite basis (the Pulay stress):
       N       E                     dE             d eps       ncg     rms          rms(c)
DAV:   1    -0.159799587612E+03   -0.15980E+03   -0.24272E+00  6028   0.172E+01    0.215E+00
DAV:   2    -0.159794717544E+03    0.48701E-02   -0.10539E-01  5852   0.385E+00    0.159E+00
DAV:   3    -0.159802185009E+03   -0.74675E-02   -0.51003E-02  5852   0.273E+00    0.275E-01
DAV:   4    -0.159800778184E+03    0.14068E-02   -0.62558E-03  5820   0.105E+00    0.161E-01
DAV:   5    -0.159800611176E+03    0.16701E-03   -0.66470E-04  6460   0.293E-01    0.464E-02
DAV:   6    -0.159800663295E+03   -0.52119E-04   -0.28634E-05  4884   0.156E-01    0.223E-02
DAV:   7    -0.159800613910E+03    0.49385E-04   -0.17597E-05  4124   0.425E-02    0.432E-03
DAV:   8    -0.159800616562E+03   -0.26517E-05   -0.65129E-07  2588   0.388E-02
   1 F= -.15980062E+03 E0= -.15980062E+03  d E =-.755692E-24
  in kB      49.53169    49.42165    49.41318    -0.00000     0.00000    -0.02047
  external pressure =       49.46 kB  Pullay stress =        0.00 kB

TiBr4 at 5 GPa, as DFT relaxed it:
C2/c; a 11.428, b 7.050, c 6.077, α 90.0, β 90.3, γ 90.0
Ti 4e 0.000 0.337 0.750
Br 8f 0.124 0.621 0.917
Br 8f 0.370 0.623 0.590
Ti has 6 Br at 2.32–2.65 Å.

VASP's OSZICAR for TiBr4 at 5 GPa, and the stress from its OUTCAR, to which the script adds a correction for the finite basis (the Pulay stress):
       N       E                     dE             d eps       ncg     rms          rms(c)
DAV:   1    -0.148925921069E+03   -0.14893E+03   -0.29308E+00  4720   0.343E+01    0.690E+00
DAV:   2    -0.148276865816E+03    0.64906E+00   -0.31382E+00  4752   0.399E+01    0.858E+00
DAV:   3    -0.147185927187E+03    0.10909E+01   -0.82819E-01  4872   0.356E+01    0.174E+00
DAV:   4    -0.147173819890E+03    0.12107E-01   -0.37658E-01  4560   0.416E+00    0.462E-01
DAV:   5    -0.147184468229E+03   -0.10648E-01   -0.23164E-02  4120   0.107E+00    0.605E-01
DAV:   6    -0.147176922505E+03    0.75457E-02   -0.12916E-02  4960   0.235E+00    0.138E-01
DAV:   7    -0.147177671105E+03   -0.74860E-03   -0.42150E-03  4656   0.456E-01    0.180E-01
DAV:   8    -0.147177022070E+03    0.64904E-03   -0.14375E-03  4440   0.498E-01    0.525E-02
DAV:   9    -0.147177007059E+03    0.15010E-04   -0.44440E-04  4864   0.214E-01    0.175E-02
DAV:  10    -0.147177003784E+03    0.32750E-05   -0.36592E-05  3656   0.360E-02    0.873E-03
DAV:  11    -0.147177002422E+03    0.13622E-05   -0.29462E-06  2376   0.486E-02
   1 F= -.14717700E+03 E0= -.14717700E+03  d E =-.205588E-16
  in kB      47.26326    47.16159    47.53481     0.00000     0.00000     0.07686
  external pressure =       47.32 kB  Pullay stress =        0.00 kB

Br at 5 GPa, as DFT relaxed it:
Cmce; a 6.119, b 3.939, c 8.384, α 90.0, β 90.0, γ 90.0
Br 8f 0.500 0.660 0.119
Br–Br contacts of 2.36 Å.

VASP's OSZICAR for Br at 5 GPa, and the stress from its OUTCAR, to which the script adds a correction for the finite basis (the Pulay stress):
       N       E                     dE             d eps       ncg     rms          rms(c)
DAV:   1    -0.520099364447E+02   -0.52010E+02   -0.50438E-01  6328   0.406E+00    0.358E-01
DAV:   2    -0.520107362610E+02   -0.79982E-03   -0.14226E-02  7536   0.572E-01    0.232E-01
DAV:   3    -0.520105950246E+02    0.14124E-03   -0.33188E-03  6920   0.289E-01    0.392E-02
DAV:   4    -0.520105904657E+02    0.45589E-05   -0.45276E-04  7304   0.927E-02    0.264E-02
DAV:   5    -0.520106100144E+02   -0.19549E-04   -0.45070E-05  7064   0.382E-02    0.712E-03
DAV:   6    -0.520106092361E+02    0.77837E-06   -0.26563E-06  7432   0.697E-03
   1 F= -.52010609E+02 E0= -.52010609E+02  d E =-.587975E-12
  in kB      49.46348    49.84679    51.12105     0.00000     0.00000     0.00000
  external pressure =       50.14 kB  Pullay stress =        0.00 kB
